# A search for the first reaction for S2: RbXeF3

Its self-consistent runs, the preliminary ones and those for corrections included. Energies and band edges depend on the cutoff and k-points, and different programs and functionals share no zero
| Program | Functional | Cutoff (eV) | Cell | Å³/atom | k-points | Energy (eV) | Pressure (GPa) | Largest force (eV/Å) |
| --- | --- | --- | --- | --- | --- | --- | --- | --- |
| VASP | r2scan+rvv10 (spin) | 500 | Xe4 | 72.610 | 8 | −93.58586 |  | 0.0000 |
| VASP | r2scan+rvv10 | 600 | Xe4 | 57.810 | 4 | −93.69033 | −0.002 | 0.0000 |
| VASP | r2scan+rvv10 | 600 | Xe4 | 57.743 | 8 | −93.69119 | −0.000 | 0.0000 |
| VASP | r2scan+rvv10 | 600 | Xe4 | 57.743 | 16 | −93.69341 | −0.006 | 0.0000 |
| VASP | r2scan+rvv10 (spin) | 500 | Rb1F1 | 22.331 | 10 | −24.49801 |  | 0.0000 |
| VASP | r2scan+rvv10 | 600 | Rb1F1 | 21.888 | 8 | −24.49713 | 0.018 | 0.0000 |
| VASP | r2scan+rvv10 | 600 | Rb1F1 | 21.888 | 22 | −24.49712 | 0.020 | 0.0000 |
| VASP | r2scan+rvv10 (spin) | 500 | Xe1Rb2F8 | 18.051 | 11 | −95.85408 |  | 0.2915 |
| VASP | r2scan+rvv10 | 600 | Xe1Rb2F8 | 15.986 | 6 | −95.96171 | −0.017 | 0.0373 |
| VASP | r2scan+rvv10 | 600 | Xe1Rb2F8 | 15.984 | 6 | −95.96247 | −0.006 | 0.0319 |
| VASP | r2scan+rvv10 | 600 | Xe1Rb2F8 | 15.984 | 26 | −95.96279 | −0.022 | 0.0328 |
| VASP | r2scan+rvv10 (spin) | 500 | Rb6Ge2F14 | 17.173 | 6 | −227.84585 |  | 0.0848 |
| VASP | r2scan+rvv10 | 600 | Rb6Ge2F14 | 16.692 | 5 | −227.83459 | 0.030 | 0.0035 |
| VASP | r2scan+rvv10 | 600 | Rb6Ge2F14 | 16.692 | 12 | −227.83496 | 0.046 | 0.0032 |
| VASP | r2scan+rvv10 (spin) | 500 | Rb2Ge1F6 | 15.584 | 12 | −89.43037 |  | 0.0688 |
| VASP | r2scan+rvv10 | 600 | Rb2Ge1F6 | 15.122 | 10 | −89.42251 | 0.047 | 0.0052 |
| VASP | r2scan+rvv10 | 600 | Rb2Ge1F6 | 15.122 | 26 | −89.42326 | 0.029 | 0.0053 |
| VASP | r2scan+rvv10 (spin) | 500 | Rb4Ge2F12 | 16.218 | 6 | −178.79528 |  | 0.1112 |
| VASP | r2scan+rvv10 | 600 | Rb4Ge2F12 | 15.742 | 6 | −178.75930 | 0.034 | 0.0062 |
| VASP | r2scan+rvv10 | 600 | Rb4Ge2F12 | 15.742 | 15 | −178.75970 | −0.015 | 0.0064 |
| VASP | r2scan+rvv10 (spin) | 500 | Rb1Xe1F5 | 18.572 | 14 | −63.45325 |  | 0.0982 |
| VASP | r2scan+rvv10 | 600 | Rb1Xe1F5 | 17.677 | 9 | −63.46796 | 0.047 | 0.0157 |
| VASP | r2scan+rvv10 | 600 | Rb1Xe1F5 | 17.677 | 53 | −63.46774 | 0.054 | 0.0158 |
